# More states and competing phases in DFT: Dy3V3Pb2F32

DFT here is VASP in r²SCAN+rVV10.

VF5, as DFT relaxed it:
P212121; a 4.874, b 5.284, c 13.016, α 90.0, β 90.0, γ 90.0
V 4a 0.301 0.114 0.597
F 4a 0.592 0.115 0.671
F 4a 0.112 0.921 0.673
F 4a 0.188 0.400 0.645
F 4a 0.510 0.347 0.500
F 4a 0.419 0.884 0.514
V has 5 F at 1.69–1.91 Å, not counting longer bonds.

The relaxation of VF5 on the coarser k-mesh, printed by the script:
step   energy/eV  volume/Å³  force/(eV/Å)  pressure/GPa  cycles
   1  -189.89914    342.506        0.5054        -2.487      14
   2   -189.9102      335.7        0.4897        -2.243      13
   3  -189.96501    332.041         0.097        -0.158      11
   4  -189.96944    332.631        0.0366         0.163      10
   5  -189.97057    335.208        0.0384        -0.079      11

VASP's OSZICAR for VF5, on the final 5×5×2 k-mesh:
       N       E                     dE             d eps       ncg     rms          rms(c)
DAV:   1    -0.190009090156E+03   -0.19001E+03   -0.38059E+00  7035   0.202E+01    0.237E+00
DAV:   2    -0.190024069366E+03   -0.14979E-01   -0.64971E-01  9345   0.127E+01    0.193E+00
DAV:   3    -0.189972250502E+03    0.51819E-01   -0.89141E-02  8880   0.572E+00    0.722E-01
DAV:   4    -0.189972728492E+03   -0.47799E-03   -0.99617E-03  9285   0.118E+00    0.377E-01
DAV:   5    -0.189972326051E+03    0.40244E-03   -0.41684E-03  8190   0.419E-01    0.855E-02
DAV:   6    -0.189972350804E+03   -0.24753E-04   -0.47525E-04  8895   0.242E-01    0.450E-02
DAV:   7    -0.189972447792E+03   -0.96988E-04   -0.14066E-04  8115   0.902E-02    0.204E-02
DAV:   8    -0.189972513102E+03   -0.65310E-04   -0.20778E-05  4590   0.579E-02    0.689E-03
DAV:   9    -0.189972518062E+03   -0.49602E-05   -0.62103E-06  4020   0.423E-02
   1 F= -.18997252E+03 E0= -.18997252E+03  d E =-.121904E-13

DyVF7, as DFT relaxed it:
P21/c; a 8.645, b 5.353, c 11.613, α 90.0, β 117.2, γ 90.0
Dy 4e 0.809 0.260 0.732
V 4e 0.273 0.253 0.544
F 4e 0.706 0.558 0.080
F 4e 0.283 0.546 0.459
F 4e 0.507 0.231 0.138
F 4e 0.041 0.241 0.953
F 4e 0.729 0.032 0.365
F 4e 0.747 0.947 0.829
F 4e 0.966 0.599 0.773
Dy has 8 F at 2.15–2.43 Å; V has 6 F at 1.79–1.88 Å.

The relaxation of DyVF7 on the coarser k-mesh, printed by the script:
step   energy/eV  volume/Å³  force/(eV/Å)  pressure/GPa  cycles
   1  -404.50552    498.422        0.6245        -2.524      25
   2  -404.61641    488.514         0.616        -1.931      19
   3  -404.72539    479.226        0.2593        -0.682      19
   4   -404.7235    477.251        0.1647         0.741      17
   5  -404.74448    477.852        0.0131        -0.038      19

VASP's OSZICAR for DyVF7, on the final 5×3×3 k-mesh:
       N       E                     dE             d eps       ncg     rms          rms(c)
DAV:   1     0.682709759010E+04    0.68271E+04   -0.13678E+05 11790   0.195E+03
DAV:   2     0.906663358762E+03   -0.59204E+04   -0.56726E+04 15150   0.108E+03
DAV:   3    -0.350501331979E+03   -0.12572E+04   -0.11745E+04 21300   0.503E+02
DAV:   4    -0.547110844292E+03   -0.19661E+03   -0.19167E+03 22200   0.267E+02
DAV:   5    -0.564659424363E+03   -0.17549E+02   -0.17169E+02 22180   0.838E+01
DAV:   6    -0.566614642741E+03   -0.19552E+01   -0.18780E+01 22200   0.282E+01    0.821E+01
DAV:   7    -0.411334418447E+03    0.15528E+03   -0.10772E+02 20150   0.688E+01    0.567E+01
DAV:   8    -0.403719846152E+03    0.76146E+01   -0.59089E+01 20900   0.556E+01    0.392E+01
DAV:   9    -0.404497085101E+03   -0.77724E+00   -0.68023E+00 20150   0.215E+01    0.324E+01
DAV:  10    -0.405001921872E+03   -0.50484E+00   -0.33680E+00 21770   0.125E+01    0.785E+00
DAV:  11    -0.404738545905E+03    0.26338E+00   -0.14617E+00 21250   0.142E+01    0.325E+00
DAV:  12    -0.404740586438E+03   -0.20405E-02   -0.43830E-01 21440   0.419E+00    0.120E+00
DAV:  13    -0.404743576415E+03   -0.29900E-02   -0.33180E-02 20660   0.138E+00    0.934E-01
DAV:  14    -0.404748423083E+03   -0.48467E-02   -0.10180E-02 20450   0.864E-01    0.347E-01
DAV:  15    -0.404748965997E+03   -0.54291E-03   -0.25919E-03 19480   0.445E-01    0.166E-01
DAV:  16    -0.404749052795E+03   -0.86798E-04   -0.10934E-03 20320   0.277E-01    0.101E-01
DAV:  17    -0.404749091000E+03   -0.38206E-04   -0.45801E-04 20920   0.183E-01    0.674E-02
DAV:  18    -0.404749171447E+03   -0.80447E-04   -0.55679E-04 20400   0.134E-01    0.635E-02
DAV:  19    -0.404749161961E+03    0.94860E-05   -0.60735E-05 10150   0.804E-02
   1 F= -.40474916E+03 E0= -.40474916E+03  d E =-.149331E-56  mag=     3.9988
